# A search for the easiest hydrolysis for F1-1: LiCrGaCuCl6

Its self-consistent runs, the preliminary ones and those for corrections included. Energies and band edges depend on the cutoff and k-points, and different programs and functionals share no zero
| Program | Functional | Cutoff (eV) | Cell | Å³/atom | k-points | Energy (eV) | Pressure (GPa) | Largest force (eV/Å) |
| --- | --- | --- | --- | --- | --- | --- | --- | --- |
| VASP | r2scan+rvv10 (spin) | 500 | Cr2Cl6 | 23.656 | 5 | −79.96390 |  | 0.0427 |
| VASP | r2scan+rvv10 (spin) | 600 | Cr2Cl6 | 22.091 | 5 | −80.05509 | −0.006 | 0.0027 |
| VASP | r2scan+rvv10 | 500 | Cr2Cl6 | 22.091 | 5 | −74.74165 |  | 0.5125 |
| VASP | r2scan+rvv10 (spin) | 500 | Cr2Cl6 | 22.091 | 5 | −80.00687 |  | 0.0046 |
| VASP | r2scan+rvv10 (spin) | 500 | Cr2Cl6 | 22.091 | 5 | −79.98528 |  | 0.0214 |
| VASP | r2scan+rvv10 (spin) | 500 | Cr4Cl12 | 22.091 | 4 | −160.01403 |  | 0.0087 |
| VASP | r2scan+rvv10 (spin) | 500 | Cr2Cl6 | 22.091 | 8 | −80.00793 |  | 0.0039 |
| VASP | r2scan+rvv10 (spin) | 500 | Cr4Cl12 | 22.091 | 4 | −159.97107 |  | 0.0212 |
| VASP | r2scan+rvv10 (spin) | 600 | Cr2Cl6 | 22.091 | 23 | −80.05473 | 0.097 | 0.0022 |
| VASP | r2scan+rvv10 (spin) | 500 | Ga2Cu6 | 12.082 | 12 | −86.15784 |  | 0.0960 |
| VASP | r2scan+rvv10 | 600 | Ga2Cu6 | 11.955 | 15 | −86.08307 | 0.116 | 0.0033 |
| VASP | r2scan+rvv10 (spin) | 500 | Ga2Cu6 | 11.955 | 35 | −86.12575 |  | 0.0041 |
| VASP | r2scan+rvv10 | 500 | Ga2Cu6 | 11.955 | 35 | −86.12575 |  | 0.0030 |
| VASP | r2scan+rvv10 | 600 | Ga2Cu6 | 11.955 | 60 | −86.16151 | 0.212 | 0.0061 |
| VASP | r2scan+rvv10 (spin) | 500 | Li5Cr1Cl8 | 18.702 | 8 | −110.18000 |  | 0.0606 |
| VASP | r2scan+rvv10 (spin) | 600 | Li5Cr1Cl8 | 18.494 | 7 | −110.24161 | 0.006 | 0.0023 |
| VASP | r2scan+rvv10 | 500 | Li5Cr1Cl8 | 18.494 | 7 | −107.11389 |  | 0.2656 |
| VASP | r2scan+rvv10 (spin) | 500 | Li5Cr1Cl8 | 18.494 | 7 | −110.18581 |  | 0.0249 |
| VASP | r2scan+rvv10 (spin) | 500 | Li10Cr2Cl16 | 18.494 | 6 | −220.37652 |  | 0.0048 |
| VASP | r2scan+rvv10 (spin) | 500 | Li5Cr1Cl8 | 18.494 | 10 | −110.18655 |  | 0.0251 |
| VASP | r2scan+rvv10 (spin) | 600 | Li5Cr1Cl8 | 18.494 | 18 | −110.24190 | 0.049 | 0.0028 |
| VASP | r2scan+rvv10 (spin) | 500 | Li4Ga4Cl16 | 25.151 | 5 | −191.29843 |  | 0.0605 |
| VASP | r2scan+rvv10 | 600 | Li4Ga4Cl16 | 23.249 | 5 | −191.50740 | 0.001 | 0.0179 |
| VASP | r2scan+rvv10 | 600 | Li4Ga4Cl16 | 23.249 | 15 | −191.50814 | 0.062 | 0.0130 |
| VASP | r2scan+rvv10 | 600 | O1H2 | 650.000 | 1 | −15.06425 | −0.002 | 0.0013 |
| VASP | r2scan+rvv10 | 600 | O1H2 | 650.000 | 1 | −15.06426 | −0.002 | 0.0012 |
| VASP | r2scan+rvv10 | 600 | Cl1H1 | 975.000 | 1 | −10.09777 | −0.000 | 0.0006 |
| VASP | r2scan+rvv10 | 600 | Cl1H1 | 975.000 | 1 | −10.09772 | −0.000 | 0.0006 |
| VASP | r2scan+rvv10 (spin) | 500 | Cr4O6 | 9.773 | 13 | −125.14555 |  | 0.0436 |
| VASP | r2scan+rvv10 (spin) | 600 | Cr4O6 | 9.686 | 10 | −125.20748 | 0.102 | 0.0005 |
| VASP | r2scan+rvv10 | 500 | Cr4O6 | 9.686 | 13 | −117.00098 |  | 1.2984 |
| VASP | r2scan+rvv10 (spin) | 500 | Cr4O6 | 9.686 | 13 | −125.14693 |  | 0.0022 |
| VASP | r2scan+rvv10 (spin) | 500 | Cr4O6 | 9.686 | 13 | −125.13956 |  | 0.4580 |
| VASP | r2scan+rvv10 (spin) | 500 | Cr4O6 | 9.686 | 13 | −125.25607 |  | 0.2018 |
| VASP | r2scan+rvv10 (spin) | 500 | Cr4O6 | 9.686 | 13 | −125.39214 |  | 0.3992 |
| VASP | r2scan+rvv10 (spin) | 500 | Cr8O12 | 9.686 | 16 | −250.62409 |  | 0.5019 |
| VASP | r2scan+rvv10 (spin) | 600 | Cr4O6 | 9.569 | 10 | −125.51724 | 0.011 | 0.0073 |
| VASP | r2scan+rvv10 (spin) | 600 | Cr8O12 | 9.587 | 8 | −250.88161 | 0.011 | 0.0080 |
| VASP | r2scan+rvv10 (spin) | 500 | Ga1Cu5 | 11.941 | 12 | −64.12941 |  | 0.0009 |
| VASP | r2scan+rvv10 | 600 | Ga1Cu5 | 11.731 | 15 | −64.17607 | 0.127 | 0.0007 |
| VASP | r2scan+rvv10 (spin) | 500 | Ga1Cu5 | 11.731 | 40 | −64.24060 |  | 0.0951 |
| VASP | r2scan+rvv10 | 500 | Ga1Cu5 | 11.731 | 40 | −64.24058 |  | 0.0953 |
| VASP | r2scan+rvv10 | 600 | Ga1Cu5 | 11.731 | 72 | −64.19735 | −0.143 | 0.0882 |
| VASP | r2scan+rvv10 (spin) | 500 | Ga1Cu18 | 11.629 | 6 | −201.22770 |  | 0.0593 |
| VASP | r2scan+rvv10 | 600 | Ga1Cu18 | 11.425 | 10 | −201.45563 | 0.137 | 0.0044 |
| VASP | r2scan+rvv10 (spin) | 500 | Ga1Cu18 | 11.425 | 23 | −201.40462 |  | 0.0263 |
| VASP | r2scan+rvv10 | 500 | Ga1Cu18 | 11.425 | 23 | −201.40460 |  | 0.0258 |
| VASP | r2scan+rvv10 | 600 | Ga1Cu18 | 11.425 | 44 | −201.24582 | 0.014 | 0.0205 |
| VASP | r2scan+rvv10 (spin) | 500 | Cr2Cl6 | 23.791 | 10 | −79.95654 |  | 0.0726 |
| VASP | r2scan+rvv10 (spin) | 600 | Cr2Cl6 | 22.180 | 10 | −80.05294 | 0.008 | 0.0050 |
| VASP | r2scan+rvv10 | 500 | Cr2Cl6 | 22.180 | 10 | −74.76014 |  | 0.4716 |
| VASP | r2scan+rvv10 (spin) | 500 | Cr2Cl6 | 22.180 | 10 | −80.00566 |  | 0.0053 |
| VASP | r2scan+rvv10 (spin) | 500 | Cr2Cl6 | 22.180 | 10 | −79.98527 |  | 0.0254 |
| VASP | r2scan+rvv10 (spin) | 500 | Cr4Cl12 | 22.180 | 6 | −159.99714 |  | 0.0338 |
| VASP | r2scan+rvv10 (spin) | 500 | Cr2Cl6 | 22.180 | 11 | −80.00527 |  | 0.0061 |
| VASP | r2scan+rvv10 (spin) | 500 | Cr4Cl12 | 22.180 | 6 | −159.97906 |  | 0.0305 |
| VASP | r2scan+rvv10 (spin) | 500 | Cr4Cl12 | 22.180 | 6 | −160.00964 |  | 0.0100 |
| VASP | r2scan+rvv10 (spin) | 600 | Cr2Cl6 | 22.180 | 39 | −80.05272 | 0.092 | 0.0058 |
| VASP | r2scan+rvv10 (spin) | 500 | Ga1Cu15 | 11.650 | 9 | −169.51603 |  | 0.0997 |
| VASP | r2scan+rvv10 | 600 | Ga1Cu15 | 11.460 | 10 | −169.47918 | 0.093 | 0.0059 |
| VASP | r2scan+rvv10 (spin) | 500 | Ga1Cu15 | 11.460 | 26 | −169.77669 |  | 0.0350 |
| VASP | r2scan+rvv10 | 500 | Ga1Cu15 | 11.460 | 26 | −169.77667 |  | 0.0341 |
| VASP | r2scan+rvv10 | 600 | Ga1Cu15 | 11.460 | 40 | −169.63618 | −0.001 | 0.0354 |
| VASP | r2scan+rvv10 (spin) | 500 | Ga4Cu16 | 12.005 | 8 | −214.29096 |  | 0.1214 |
| VASP | r2scan+rvv10 | 600 | Ga4Cu16 | 11.832 | 13 | −214.43647 | 0.057 | 0.0065 |
| VASP | r2scan+rvv10 (spin) | 500 | Ga4Cu16 | 11.832 | 27 | −214.58962 |  | 0.0721 |
| VASP | r2scan+rvv10 | 500 | Ga4Cu16 | 11.832 | 27 | −214.58961 |  | 0.0719 |
| VASP | r2scan+rvv10 | 600 | Ga4Cu16 | 11.832 | 48 | −214.48927 | −0.072 | 0.0437 |
| VASP | r2scan+rvv10 | 600 | Ga4Cu16 | 11.828 | 48 | −214.53969 | −0.047 | 0.0046 |
| VASP | r2scan+rvv10 (spin) | 500 | Li6Cl12Cr2 | 19.256 | 6 | −163.99464 |  | 0.0492 |
| VASP | r2scan+rvv10 (spin) | 600 | Li6Cl12Cr2 | 18.988 | 4 | −164.09582 | 0.024 | 0.0060 |
| VASP | r2scan+rvv10 | 500 | Li6Cl12Cr2 | 18.988 | 6 | −158.05111 |  | 0.2536 |
| VASP | r2scan+rvv10 (spin) | 500 | Li6Cl12Cr2 | 18.988 | 6 | −164.01004 |  | 0.0143 |
| VASP | r2scan+rvv10 (spin) | 500 | Li6Cl12Cr2 | 18.988 | 6 | −164.00821 |  | 0.0142 |
| VASP | r2scan+rvv10 (spin) | 500 | Li12Cl24Cr4 | 18.988 | 10 | −328.02078 |  | 0.0074 |
| VASP | r2scan+rvv10 (spin) | 500 | Li6Cl12Cr2 | 18.988 | 8 | −164.01019 |  | 0.0144 |
| VASP | r2scan+rvv10 (spin) | 600 | Li6Cl12Cr2 | 18.988 | 12 | −164.09764 | 0.134 | 0.0070 |
